# Phonons of S80 in DFT: Ce3Tl2Zn2O9

Calculated with VASP (r²SCAN+rVV10) and phonopy.

## The displacements

| Run | Atom | Displacement (Å) | Energy above the undisplaced cell (meV) | Restoring force over displacement (eV/Å²) | Electronic steps |
| --- | --- | --- | --- | --- | --- |
| 1 | O 1 | 0.0000 0.0200 0.0000 | 1.24 | 5.997 | 5 |
| 2 | O 1 | −0.0038 0.0000 0.0196 | 1.91 | 9.624 | 5 |
| 3 | O 1 | 0.0199 −0.0024 0.0000 | 0.54 | 3.929 | 5 |
| 4 | O 3 | 0.0000 0.0200 0.0000 | 2.99 | 14.978 | 5 |
| 5 | O 3 | −0.0038 0.0000 0.0196 | 1.34 | 7.373 | 5 |
| 6 | O 3 | 0.0199 −0.0024 0.0000 | 1.28 | 5.556 | 5 |
| 7 | O 7 | 0.0000 0.0200 0.0000 | 1.86 | 9.357 | 5 |
| 8 | O 7 | −0.0038 0.0000 0.0196 | 2.51 | 12.590 | 5 |
| 9 | O 7 | 0.0199 −0.0024 0.0000 | 1.71 | 8.218 | 5 |
| 10 | O 9 | 0.0000 0.0200 0.0000 | 0.64 | 3.287 | 5 |
| 11 | O 9 | −0.0038 0.0000 0.0196 | 1.08 | 4.613 | 5 |
| 12 | O 9 | 0.0199 −0.0024 0.0000 | 2.55 | 9.750 | 5 |
| 13 | O 13 | 0.0000 0.0200 0.0000 | 1.62 | 8.059 | 5 |
| 14 | O 13 | −0.0038 0.0000 0.0196 | 1.61 | 7.476 | 5 |
| 15 | O 13 | 0.0199 −0.0024 0.0000 | 1.79 | 8.822 | 5 |
| 16 | O 15 | 0.0000 0.0200 0.0000 | 2.05 | 10.142 | 5 |
| 17 | O 15 | −0.0038 0.0000 0.0196 | 1.45 | 6.849 | 5 |
| 18 | O 15 | 0.0199 −0.0024 0.0000 | 1.29 | 8.082 | 5 |
| 19 | O 19 | 0.0000 0.0200 0.0000 | 1.74 | 8.709 | 5 |
| 20 | O 19 | −0.0038 0.0000 0.0196 | 1.88 | 8.921 | 5 |
| 21 | O 19 | 0.0199 −0.0024 0.0000 | 1.86 | 9.274 | 5 |
| 22 | O 21 | 0.0000 0.0200 0.0000 | 1.48 | 7.678 | 5 |
| 23 | O 21 | −0.0038 0.0000 0.0196 | 1.91 | 9.370 | 5 |
| 24 | O 21 | 0.0199 −0.0024 0.0000 | 1.85 | 9.284 | 5 |
| 25 | O 25 | 0.0000 0.0200 0.0000 | 1.99 | 10.040 | 5 |
| 26 | O 25 | −0.0038 0.0000 0.0196 | 1.34 | 7.687 | 5 |
| 27 | O 25 | 0.0199 −0.0024 0.0000 | 1.58 | 6.726 | 5 |
| 28 | Zn 37 | 0.0000 0.0200 0.0000 | 2.51 | 12.688 | 5 |
| 29 | Zn 37 | −0.0038 0.0000 0.0196 | 2.52 | 11.670 | 5 |
| 30 | Zn 37 | 0.0199 −0.0024 0.0000 | 1.29 | 6.509 | 5 |
| 31 | Zn 41 | 0.0000 0.0200 0.0000 | 1.34 | 6.062 | 5 |
| 32 | Zn 41 | −0.0038 0.0000 0.0196 | 1.69 | 7.337 | 5 |
| 33 | Zn 41 | 0.0199 −0.0024 0.0000 | 1.75 | 10.509 | 5 |
| 34 | Ce 45 | 0.0000 0.0200 0.0000 | 3.09 | 15.403 | 5 |
| 35 | Ce 45 | −0.0038 0.0000 0.0196 | 2.76 | 13.771 | 5 |
| 36 | Ce 45 | 0.0199 −0.0024 0.0000 | 2.93 | 14.615 | 5 |
| 37 | Ce 47 | 0.0000 0.0200 0.0000 | 3.54 | 17.550 | 5 |
| 38 | Ce 47 | −0.0038 0.0000 0.0196 | 2.84 | 13.387 | 5 |
| 39 | Ce 47 | 0.0199 −0.0024 0.0000 | 3.17 | 15.690 | 5 |
| 40 | Ce 51 | 0.0000 0.0200 0.0000 | 2.89 | 14.670 | 5 |
| 41 | Ce 51 | −0.0038 0.0000 0.0196 | 2.97 | 14.262 | 5 |
| 42 | Ce 51 | 0.0199 −0.0024 0.0000 | 3.16 | 15.585 | 5 |
| 43 | Ce 53 | 0.0000 0.0200 0.0000 | 3.26 | 16.296 | 5 |
| 44 | Ce 53 | −0.0038 0.0000 0.0196 | 2.89 | 14.468 | 5 |
| 45 | Ce 53 | 0.0199 −0.0024 0.0000 | 3.48 | 17.418 | 5 |
| 46 | Tl 57 | 0.0000 0.0200 0.0000 | 0.72 | 3.565 | 5 |
| 47 | Tl 57 | −0.0038 0.0000 0.0196 | 1.93 | 8.702 | 5 |
| 48 | Tl 57 | 0.0199 −0.0024 0.0000 | 1.24 | 6.508 | 5 |
| 49 | Tl 61 | 0.0000 0.0200 0.0000 | 0.53 | 2.638 | 5 |
| 50 | Tl 61 | −0.0038 0.0000 0.0196 | 0.37 | 2.507 | 5 |
| 51 | Tl 61 | 0.0199 −0.0024 0.0000 | 1.59 | 5.408 | 5 |
| 52 | O 1 | 0.0000 −0.0200 0.0000 | 1.15 | 5.985 | 5 |
| 53 | O 1 | 0.0038 0.0000 −0.0196 | 1.98 | 9.922 | 5 |
| 54 | O 1 | −0.0199 0.0024 −0.0000 | 1.01 | 3.874 | 5 |
| 55 | O 3 | 0.0000 −0.0200 0.0000 | 2.99 | 14.973 | 5 |
| 56 | O 3 | 0.0038 0.0000 −0.0196 | 1.63 | 7.494 | 5 |
| 57 | O 3 | −0.0199 0.0024 −0.0000 | 0.98 | 5.750 | 5 |
| 58 | O 7 | 0.0000 −0.0200 0.0000 | 1.89 | 9.379 | 5 |
| 59 | O 7 | 0.0038 0.0000 −0.0196 | 2.56 | 12.818 | 5 |
| 60 | O 7 | −0.0199 0.0024 −0.0000 | 1.62 | 8.403 | 5 |
| 61 | O 9 | 0.0000 −0.0200 0.0000 | 0.67 | 3.266 | 5 |
| 62 | O 9 | 0.0038 0.0000 −0.0196 | 0.85 | 5.073 | 5 |
| 63 | O 9 | −0.0199 0.0024 −0.0000 | 1.50 | 10.479 | 5 |
| 64 | O 13 | 0.0000 −0.0200 0.0000 | 1.59 | 8.042 | 5 |
| 65 | O 13 | 0.0038 0.0000 −0.0196 | 1.38 | 7.455 | 5 |
| 66 | O 13 | −0.0199 0.0024 −0.0000 | 1.75 | 8.871 | 5 |
| 67 | O 15 | 0.0000 −0.0200 0.0000 | 2.01 | 10.171 | 5 |
| 68 | O 15 | 0.0038 0.0000 −0.0196 | 1.27 | 6.827 | 5 |
| 69 | O 15 | −0.0199 0.0024 −0.0000 | 1.94 | 8.103 | 5 |
| 70 | O 19 | 0.0000 −0.0200 0.0000 | 1.74 | 8.720 | 5 |
| 71 | O 19 | 0.0038 0.0000 −0.0196 | 1.67 | 8.892 | 5 |
| 72 | O 19 | −0.0199 0.0024 −0.0000 | 1.84 | 9.272 | 5 |
| 73 | O 21 | 0.0000 −0.0200 0.0000 | 1.60 | 7.698 | 5 |
| 74 | O 21 | 0.0038 0.0000 −0.0196 | 1.83 | 9.365 | 5 |
| 75 | O 21 | −0.0199 0.0024 −0.0000 | 1.87 | 9.307 | 5 |
| 76 | O 25 | 0.0000 −0.0200 0.0000 | 2.00 | 10.041 | 5 |
| 77 | O 25 | 0.0038 0.0000 −0.0196 | 1.76 | 7.825 | 5 |
| 78 | O 25 | −0.0199 0.0024 −0.0000 | 1.07 | 6.519 | 5 |
| 79 | Zn 37 | 0.0000 −0.0200 0.0000 | 2.53 | 12.362 | 5 |
| 80 | Zn 37 | 0.0038 0.0000 −0.0196 | 2.08 | 10.958 | 5 |
| 81 | Zn 37 | −0.0199 0.0024 −0.0000 | 1.11 | 5.709 | 5 |
| 82 | Zn 41 | 0.0000 −0.0200 0.0000 | 1.24 | 7.520 | 5 |
| 83 | Zn 41 | 0.0038 0.0000 −0.0196 | 1.18 | 7.065 | 5 |
| 84 | Zn 41 | −0.0199 0.0024 −0.0000 | 2.19 | 9.696 | 5 |
| 85 | Ce 47 | 0.0000 −0.0200 0.0000 | 3.47 | 17.550 | 5 |
| 86 | Ce 47 | 0.0038 0.0000 −0.0196 | 2.49 | 13.326 | 5 |
| 87 | Ce 47 | −0.0199 0.0024 −0.0000 | 3.12 | 15.881 | 5 |
| 88 | Ce 51 | 0.0000 −0.0200 0.0000 | 2.98 | 14.669 | 5 |
| 89 | Ce 51 | 0.0038 0.0000 −0.0196 | 2.71 | 14.191 | 5 |
| 90 | Ce 51 | −0.0199 0.0024 −0.0000 | 3.05 | 15.505 | 5 |
| 91 | Tl 57 | 0.0000 −0.0200 0.0000 | 0.71 | 3.589 | 5 |
| 92 | Tl 57 | 0.0038 0.0000 −0.0196 | 1.46 | 8.230 | 5 |
| 93 | Tl 57 | −0.0199 0.0024 −0.0000 | 1.36 | 6.472 | 5 |
| 94 | Tl 61 | 0.0000 −0.0200 0.0000 | 0.53 | 2.656 | 5 |
| 95 | Tl 61 | 0.0038 0.0000 −0.0196 | 0.62 | 2.485 | 5 |
| 96 | Tl 61 | −0.0199 0.0024 −0.0000 | 0.53 | 5.230 | 5 |
| 97 | Ce 45 | 0.0000 −0.0200 0.0000 | 3.09 | 15.429 | 5 |
| 98 | Ce 45 | 0.0038 0.0000 −0.0196 | 2.76 | 13.835 | 5 |
| 99 | Ce 45 | −0.0199 0.0024 −0.0000 | 2.94 | 14.656 | 5 |
| 100 | Ce 53 | 0.0000 −0.0200 0.0000 | 3.26 | 16.315 | 5 |
| 101 | Ce 53 | 0.0038 0.0000 −0.0196 | 2.89 | 14.447 | 5 |
| 102 | Ce 53 | −0.0199 0.0024 −0.0000 | 3.48 | 17.487 | 5 |

## The run that the report quotes

```
       N       E                     dE             d eps       ncg     rms          rms(c)
DAV:   1    -0.122718814939E+04   -0.12272E+04   -0.63881E-05  2024   0.413E-02    0.853E-03
DAV:   2    -0.122718814964E+04   -0.24647E-06   -0.56309E-06  1632   0.148E-02    0.755E-03
DAV:   3    -0.122718814962E+04    0.15571E-07   -0.38154E-06  1632   0.907E-03    0.758E-03
DAV:   4    -0.122718814987E+04   -0.24507E-06   -0.28598E-06  1632   0.941E-03    0.781E-03
DAV:   5    -0.122718815031E+04   -0.43934E-06   -0.24065E-06  1632   0.673E-03
   1 F= -.12271882E+04 E0= -.12271882E+04  d E =-.216354E-52
```

```
  FREE ENERGIE OF THE ION-ELECTRON SYSTEM (eV)
  ---------------------------------------------------
  free  energy   TOTEN  =     -1227.18815031 eV

  energy  without entropy=    -1227.18815031  energy(sigma->0) =    -1227.18815031
 POSITION                                       TOTAL-FORCE (eV/Angst)
 -----------------------------------------------------------------------------------
     11.03504      1.91157      1.09168         0.012777     -0.001612      0.005610
     11.03504      5.73471      1.09168         0.011749     -0.002795      0.005352
      3.96248      1.91157      0.74033        -0.011216      0.029112      0.003949
      3.96248      5.73471      0.74033        -0.011589     -0.021930      0.004127
      3.13533     -0.00000      6.59559        -0.011536      0.003659     -0.004025
      3.13533      3.82314      6.59559        -0.012998      0.003956     -0.006926
      3.46458      0.00000      2.68218        -0.029701      0.028133     -0.008612
      3.46458      3.82314      2.68218         0.016745      0.034419      0.007466
      6.03434      0.00000      4.71587        -0.014855      0.000642     -0.008875
      6.03434      3.82314      4.71587        -0.027256      0.000540     -0.015708
     10.20790     -0.00000      6.94694         0.011783      0.000095     -0.004240
     10.20790      3.82314      6.94694         0.011239     -0.000017     -0.003490
      1.32446      1.91157      0.25245        -0.001422      0.034340     -0.006539
      1.32446      5.73471      0.25245        -0.001093     -0.015958     -0.006112
     13.83553      1.91157      1.65985         0.025920     -0.001301      0.000562
     13.83553      5.73471      1.65985         0.007318     -0.001102     -0.003414
     12.84592     -0.00000      7.43482         0.001049      0.007626      0.006358
     12.84592      3.82314      7.43482         0.001141     -0.005974      0.006324
     13.59081     -0.00000      3.58534        -0.000895      0.006922     -0.005581
     13.59081      3.82314      3.58534        -0.000723     -0.006911     -0.005478
      0.84956      0.00000      2.16937        -0.012245      0.015682     -0.004035
      0.84956      3.82314      2.16937         0.012411      0.019691     -0.000239
      0.33484      0.00000      6.02742        -0.014503      0.001604      0.002446
      0.33484      3.82314      6.02742        -0.018743      0.002027      0.000437
     10.91822     -0.00000      3.03273        -0.007615      0.000243      0.008313
     10.91822      3.82314      3.03273        -0.007084      0.000084      0.008163
      8.13604      1.91157      2.97140         0.021068      0.004382      0.012283
      8.13604      5.73471      2.97140         0.021034     -0.005593      0.012220
     10.70579      1.91157      5.00509         0.008526     -0.000829      0.000987
     10.70579      5.73471      5.00509         0.008058     -0.000504      0.000952
      3.25216      1.91157      4.65454         0.007677      0.028632     -0.008124
      3.25216      5.73471      4.65454         0.007339     -0.019910     -0.008511
      0.57957      1.91157      4.10193         0.000446      0.035630      0.005545
      0.57957      5.73471      4.10193         0.000885     -0.015500      0.005306
     13.32082      1.91157      5.51790         0.001708     -0.002976      0.002214
     13.32082      5.73471      5.51790        -0.003995     -0.002910      0.001564
      9.70720      1.91157      6.73184        -0.004992      0.001746     -0.009720
      9.70720      5.73471      6.73184        -0.004839      0.001860     -0.009565
      4.46318     -0.00000      0.95543        -0.019204      0.004892      0.038732
      4.46318      3.82314      0.95543         0.029557      0.004520     -0.020116
      4.05692     -0.00000      4.62776         0.003124     -0.004034     -0.037383
      4.05692      3.82314      4.62776         0.026144     -0.004448      0.024794
     10.11345      1.91157      3.05951        -0.014505      0.008578      0.006661
     10.11345      5.73471      3.05951        -0.014373      0.008204      0.006604
      0.00000      3.82314      0.00000        -0.018694      0.002461     -0.037623
      0.00000      0.00000      0.00000         0.018136      0.002912      0.036704
      2.23913      1.93157      2.45820        -0.004066     -0.352833     -0.008793
      2.23913      5.73471      2.45820        -0.002851      0.167524     -0.008746
     11.93125      0.00000      5.22907         0.002521      0.000084      0.008673
     11.93125      3.82314      5.22907         0.002580      0.003679      0.008547
     12.59748     -0.00000      1.44380        -0.002534     -0.002944     -0.006468
     12.59748      3.82314      1.44380        -0.002290      0.007529     -0.006296
     -0.74440      3.82314      3.84250        -0.033887      0.002902      0.029219
     -0.74440      0.00000      3.84250         0.032824      0.003449     -0.028577
      1.57290      1.91157      6.24347         0.002393     -0.012200      0.006409
      1.57290      5.73471      6.24347         0.002069      0.003750      0.006442
      6.68889     -0.00000      2.47349         0.001914     -0.000125     -0.009282
      6.68889      3.82314      2.47349         0.011515     -0.000145     -0.007137
      7.48148      1.91157      5.21377        -0.006321     -0.001820      0.008228
      7.48148      5.73471      5.21377        -0.006208      0.002625      0.008270
      9.28963     -0.00000      0.64042        -0.027354     -0.000109      0.000581
      9.28963      3.82314      0.64042        -0.025888      0.000154      0.000885
      4.88074      1.91157      7.04685         0.026842     -0.001441     -0.000671
      4.88074      5.73471      7.04685         0.026981      0.001635     -0.000643
 -----------------------------------------------------------------------------------
    total drift:                               -0.002282     -0.000020     -0.000432
```

## Frequencies at the wave vectors that the supercell holds, in THz

(0.500, 0.000, 0.000): 1.13 1.13 1.45 1.46 1.63 1.64 1.94 1.94 2.40 2.44 2.68 2.72 2.84 2.92 3.04 3.14 3.24 3.27 3.31 3.34 3.36 3.49 3.86 3.94 3.96 3.97 4.01 4.04 4.39 4.42 4.55 4.65 4.76 4.79 4.89 5.03 5.11 5.46 5.47 5.62 5.85 5.99 6.09 6.15 6.44 6.63 6.67 6.86 6.91 7.00 7.04 7.18 7.47 7.62 7.88 8.03 8.33 8.45 8.51 8.76 9.19 9.22 9.98 10.04 10.21 10.28 10.35 10.45 10.50 10.57 10.84 10.86 11.02 11.06 11.52 12.25 12.26 12.76 12.86 12.93 12.94 13.10 13.26 13.35 13.78 13.79 15.01 15.19 15.62 15.97 16.05 16.82 16.99 17.08 17.82 17.87
